# Phonons of S3 in DFT: ZrBClO3

Calculated with VASP (r²SCAN+rVV10) and phonopy.

## The displacements

| Run | Atom | Displacement (Å) | Energy above the undisplaced cell (meV) | Restoring force over displacement (eV/Å²) | Electronic steps |
| --- | --- | --- | --- | --- | --- |
| 1 | B 1 | −0.0200 0.0000 0.0000 | 4.47 | 25.685 | 10 |
| 2 | B 1 | −0.0095 −0.0117 −0.0132 | 11.41 | 59.494 | 10 |
| 3 | B 1 | 0.0095 −0.0117 0.0132 | 7.38 | 39.748 | 10 |
| 4 | O 17 | −0.0200 0.0000 0.0000 | 1.57 | 10.961 | 10 |
| 5 | O 17 | −0.0095 −0.0117 −0.0132 | 2.64 | 15.442 | 10 |
| 6 | O 17 | 0.0095 −0.0117 0.0132 | 5.26 | 29.682 | 10 |
| 7 | O 21 | −0.0200 0.0000 0.0000 | 1.39 | 10.609 | 10 |
| 8 | O 21 | −0.0095 −0.0117 −0.0132 | 2.16 | 13.693 | 10 |
| 9 | O 21 | 0.0095 −0.0117 0.0132 | 10.56 | 56.282 | 10 |
| 10 | O 29 | −0.0200 0.0000 0.0000 | 3.25 | 18.320 | 10 |
| 11 | O 29 | −0.0095 −0.0117 −0.0132 | 5.19 | 27.912 | 10 |
| 12 | O 29 | 0.0095 −0.0117 0.0132 | 7.95 | 41.884 | 10 |
| 13 | Cl 65 | −0.0200 0.0000 0.0000 | 0.87 | 7.673 | 10 |
| 14 | Cl 65 | −0.0095 −0.0117 −0.0132 | 0.76 | 6.879 | 10 |
| 15 | Cl 65 | 0.0095 −0.0117 0.0132 | 0.43 | 4.672 | 10 |
| 16 | Zr 81 | −0.0200 0.0000 0.0000 | 2.16 | 16.149 | 10 |
| 17 | Zr 81 | −0.0095 −0.0117 −0.0132 | 4.87 | 27.880 | 10 |
| 18 | Zr 81 | 0.0095 −0.0117 0.0132 | 3.36 | 19.323 | 10 |
| 19 | B 1 | 0.0200 0.0000 0.0000 | 4.54 | 24.918 | 10 |
| 20 | B 1 | 0.0095 0.0117 0.0132 | 11.91 | 62.729 | 10 |
| 21 | B 1 | −0.0095 0.0117 −0.0132 | 7.67 | 41.078 | 10 |
| 22 | O 17 | 0.0200 0.0000 0.0000 | 1.71 | 11.031 | 10 |
| 23 | O 17 | 0.0095 0.0117 0.0132 | 2.37 | 15.193 | 10 |
| 24 | O 17 | −0.0095 0.0117 −0.0132 | 5.77 | 31.068 | 10 |
| 25 | O 21 | 0.0200 0.0000 0.0000 | 1.70 | 10.360 | 10 |
| 26 | O 21 | 0.0095 0.0117 0.0132 | 2.14 | 13.369 | 10 |
| 27 | O 21 | −0.0095 0.0117 −0.0132 | 10.08 | 52.595 | 10 |
| 28 | O 29 | 0.0200 0.0000 0.0000 | 3.02 | 18.603 | 10 |
| 29 | O 29 | 0.0095 0.0117 0.0132 | 5.06 | 28.886 | 10 |
| 30 | O 29 | −0.0095 0.0117 −0.0132 | 7.23 | 39.613 | 10 |
| 31 | Cl 65 | 0.0200 0.0000 0.0000 | 1.15 | 7.989 | 10 |
| 32 | Cl 65 | 0.0095 0.0117 0.0132 | 0.91 | 7.086 | 10 |
| 33 | Cl 65 | −0.0095 0.0117 −0.0132 | 0.29 | 4.507 | 10 |
| 34 | Zr 81 | 0.0200 0.0000 0.0000 | 3.15 | 15.973 | 10 |
| 35 | Zr 81 | 0.0095 0.0117 0.0132 | 4.87 | 26.449 | 10 |
| 36 | Zr 81 | −0.0095 0.0117 −0.0132 | 3.30 | 19.461 | 10 |

## The run that the report quotes

```
DAV:   4    -0.115526168173E+04   -0.12205E-01   -0.28914E-01  1216   0.216E+00    0.889E-01
DAV:   5    -0.115523933977E+04    0.22342E-01   -0.66620E-02  1232   0.103E+00    0.223E-01
DAV:   6    -0.115524023064E+04   -0.89087E-03   -0.93022E-03  1224   0.217E-01    0.103E-01
DAV:   7    -0.115524027659E+04   -0.45950E-04   -0.10324E-03  1272   0.882E-02    0.541E-02
DAV:   8    -0.115524023019E+04    0.46402E-04   -0.10595E-04  1176   0.445E-02    0.251E-02
DAV:   9    -0.115524022715E+04    0.30324E-05   -0.70114E-05  1192   0.205E-02    0.610E-03
DAV:  10    -0.115524022514E+04    0.20112E-05   -0.29915E-06   584   0.722E-03
   1 F= -.11552402E+04 E0= -.11552402E+04  d E =-.891878E-44
```

```
  FREE ENERGIE OF THE ION-ELECTRON SYSTEM (eV)
  ---------------------------------------------------
  free  energy   TOTEN  =     -1155.24022514 eV

  energy  without entropy=    -1155.24022514  energy(sigma->0) =    -1155.24022514
 POSITION                                       TOTAL-FORCE (eV/Angst)
 -----------------------------------------------------------------------------------
     -1.34894     -6.92472     -0.13156        -0.532134     -0.794447     -0.819463
     -7.09902     -6.93644     -0.14471        -0.000447     -0.005665      0.000798
     -1.35840    -14.04814     -0.14471        -0.004574      0.000934      0.004532
     -7.09902    -14.04814     -0.14471        -0.002074     -0.001838      0.007648
     -9.96933    -10.84281      0.14471        -0.007108      0.007102     -0.001426
     -4.22871    -10.84281      0.14471        -0.002540      0.013538     -0.003942
     -9.96933     -3.73111      0.14471         0.007959      0.008700     -0.017103
     -4.22871     -3.73111      0.14471        -0.003648     -0.004032     -0.014075
     -7.25252     -7.28696      3.84607         0.005763      0.003172      0.005040
     -1.51191     -7.28696      3.84607        -0.004594     -0.002679      0.017049
    -12.99314     -7.28696     -4.13550        -0.003435     -0.000100      0.020022
     -7.25252     -7.28696     -4.13550         0.005152      0.005808      0.006951
      1.35840    -10.49229      4.13550         0.005644     -0.007952     -0.000985
     -4.38221    -10.49229      4.13550         0.002826     -0.005221     -0.006685
     -4.38221    -10.49229     -3.84607         0.013689      0.008192      0.007590
    -10.12283    -10.49229     -3.84607         0.000572     -0.001938     -0.002107
     -6.84262     -8.29900      0.05496        -0.005578     -0.001377      0.014242
     -1.10201     -8.29900      0.05496         0.044188      0.156269      0.085886
     -6.84262     -1.18730      0.05496        -0.005167     -0.003175      0.011176
     -1.10201     -1.18730      0.05496        -0.001357     -0.005990      0.016494
      0.93141     -9.48948      3.38139        -0.010113      0.001523      0.010262
     -4.80921     -9.48948      3.38139        -0.007916     -0.000031      0.007564
     -4.80921     -9.48948     -4.60018        -0.012457     -0.003595     -0.000400
    -10.54982     -9.48948     -4.60018        -0.005908     -0.002015      0.006184
     -4.63861     -4.74315     -4.04575        -0.003521      0.000079     -0.021748
    -10.37922     -4.74315     -4.04575         0.005387     -0.000848     -0.011331
      1.10201     -4.74315      3.93582        -0.019311     -0.015588     -0.037212
     -4.63861     -4.74315      3.93582         0.005672     -0.003514     -0.013590
     -2.16167     -6.76176     -1.25094         0.180662      0.033378      0.236167
     -7.90229     -6.76176     -1.25094         0.005258      0.015943     -0.006678
      3.57894     -6.76176      6.73063         0.006593      0.013512     -0.008011
     -2.16167     -6.76176      6.73063         0.005727      0.014511     -0.011248
      0.70863    -11.01749      1.25094         0.007976     -0.015451      0.006992
     -5.03198    -11.01749      1.25094         0.004609     -0.016213      0.010206
      0.70863     -3.90579      1.25094        -0.009579     -0.038576      0.014004
     -5.03198     -3.90579      1.25094         0.005509     -0.014516      0.011613
     -6.44925     -7.46164      2.73984        -0.007739     -0.013646     -0.007873
     -0.70863     -7.46164      2.73984        -0.005897      0.013699     -0.022883
    -12.18987     -7.46164     -5.24173        -0.000624     -0.016494     -0.015861
     -6.44925     -7.46164     -5.24173        -0.006196     -0.020178     -0.011509
    -13.24953     -5.92440     -3.93582         0.008943      0.006611     -0.000585
     -7.50892     -5.92440     -3.93582         0.001647      0.001433      0.014184
     -7.50892     -5.92440      4.04575         0.001817      0.001824      0.011915
     -1.76830     -5.92440      4.04575         0.014759      0.005980     -0.001246
     -7.67951     -8.28977      4.60018        -0.008060      0.001266     -0.006672
     -1.93890     -8.28977      4.60018        -0.003397      0.007863     -0.015218
    -13.42013     -8.28977     -3.38139        -0.005698      0.000133     -0.025630
     -7.67951     -8.28977     -3.38139        -0.008866     -0.001675     -0.008193
     -3.57894     -3.20591     -2.73984        -0.005141      0.027536      0.009750
     -9.31956     -3.20591     -2.73984        -0.005485      0.016367      0.011048
     -3.57894    -10.31761     -2.73984        -0.019193     -0.001160     -0.008271
     -9.31956    -10.31761     -2.73984        -0.005226      0.012780      0.006538
     -3.97232     -2.36855     -0.05496        -0.002108      0.006245     -0.011173
     -9.71293     -2.36855     -0.05496        -0.007196     -0.003575     -0.008497
     -3.97232     -9.48025     -0.05496        -0.013068     -0.005587     -0.005622
     -9.71293     -9.48025     -0.05496         0.001244      0.002134     -0.013502
     -3.80172     -4.73392     -0.60939         0.002102      0.015435      0.024235
     -9.54233     -4.73392     -0.60939         0.001383      0.002719      0.016826
     -3.80172    -11.84562     -0.60939         0.008910     -0.004284      0.002105
     -9.54233    -11.84562     -0.60939         0.010730     -0.002751      0.000890
     -6.67203    -13.04533      0.60939         0.007019     -0.002164     -0.009804
     -0.93141    -13.04533      0.60939         0.008044     -0.002965     -0.007583
     -6.67203     -5.93363      0.60939         0.007087      0.000069     -0.004175
     -0.93141     -5.93363      0.60939         0.230626      0.516355      0.337313
      1.03318     -7.32039      5.64223        -0.007683     -0.000067     -0.001075
     -4.70744     -7.32039      5.64223        -0.005598     -0.000804     -0.000244
     -4.70744     -7.32039     -2.33934        -0.014367     -0.000953     -0.003973
    -10.44805     -7.32039     -2.33934        -0.003099      0.001726      0.000908
    -15.38472     -6.90301     -6.33013         0.004829     -0.002952     -0.001305
     -9.64410     -6.90301     -6.33013         0.007198     -0.000339     -0.000577
     -9.64410     -6.90301      1.65144        -0.003576      0.012570     -0.001472
     -3.90349     -6.90301      1.65144         0.007505      0.004267      0.002361
     -7.57775    -10.45886      2.33934        -0.006160      0.001676     -0.000359
     -1.83713    -10.45886      2.33934        -0.005776     -0.001192      0.001676
     -7.57775     -3.34716      2.33934        -0.007198     -0.000464     -0.000125
     -1.83713     -3.34716      2.33934        -0.002683     -0.014786     -0.001748
    -12.51441     -3.76454     -1.65144         0.011401      0.003677      0.002430
     -6.77379     -3.76454     -1.65144         0.004801      0.000806      0.000603
    -12.51441    -10.87624     -1.65144         0.008098     -0.007018     -0.000607
     -6.77379    -10.87624     -1.65144         0.006214     -0.002189     -0.001029
    -11.78879     -5.39804     -5.58141        -0.029879     -0.005614      0.019614
     -6.04818     -5.39804     -5.58141        -0.022593      0.003349      0.017521
     -6.04818     -5.39804      2.40016        -0.024246     -0.001035      0.012241
     -0.30756     -5.39804      2.40016         0.036335      0.049844      0.171386
      0.30756     -8.95389      1.59062         0.012896     -0.030426     -0.048251
     -5.43306     -8.95389      1.59062         0.029605     -0.008843     -0.019940
      0.30756     -1.84219      1.59062         0.029226      0.019940     -0.009772
     -5.43306     -1.84219      1.59062         0.022813      0.001859     -0.011038
     -2.56275     -1.71366     -1.59062         0.020984     -0.001713      0.009867
     -8.30336     -1.71366     -1.59062         0.026340      0.000984      0.015996
     -2.56275     -8.82536     -1.59062         0.078457      0.115446      0.073868
     -8.30336     -8.82536     -1.59062         0.023751      0.004619      0.014181
     -3.17787     -5.26951     -2.40016         0.003436     -0.057921      0.011811
     -8.91848     -5.26951     -2.40016        -0.021999     -0.003378     -0.024794
      2.56275     -5.26951      5.58141        -0.017758      0.009102     -0.001895
     -3.17787     -5.26951      5.58141        -0.033419      0.007957     -0.001183
 -----------------------------------------------------------------------------------
    total drift:                                0.000657     -0.000413      0.000141
```

## Frequencies at the wave vectors that the supercell holds, in THz

(0.500, 0.000, 0.500): 1.82 1.82 1.91 1.91 2.59 2.59 3.54 3.54 4.06 4.06 4.60 4.60 4.65 4.65 5.05 5.05 5.12 5.12 6.00 6.00 6.18 6.18 6.71 6.71 6.90 6.90 7.39 7.39 7.60 7.60 8.33 8.33 8.42 8.42 8.95 8.95 9.06 9.06 9.90 9.90 11.09 11.09 12.13 12.13 14.11 14.11 14.41 14.41 17.54 17.54 17.72 17.72 19.29 19.29 19.51 19.51 21.68 21.68 22.77 22.77 29.53 29.53 29.71 29.71 34.77 34.77 34.88 34.88 42.32 42.32 42.64 42.64

(0.000, 0.500, 0.500): 2.25 2.25 2.31 2.31 3.15 3.15 3.20 3.20 3.85 3.85 4.24 4.24 4.78 4.78 5.37 5.37 5.48 5.48 5.58 5.58 6.37 6.37 6.81 6.81 6.95 6.95 7.54 7.54 7.61 7.61 8.09 8.09 8.54 8.54 8.90 8.90 9.32 9.32 9.34 9.34 11.26 11.26 11.70 11.70 14.26 14.26 14.62 14.62 17.60 17.60 17.61 17.61 19.24 19.24 19.31 19.31 22.47 22.47 22.57 22.57 29.38 29.38 29.84 29.84 34.85 34.85 35.04 35.04 41.76 41.76 43.73 43.73

(0.500, 0.500, 0.000): 2.41 2.41 2.87 2.87 2.95 2.95 3.35 3.35 4.00 4.00 4.27 4.27 5.11 5.11 5.20 5.20 5.53 5.53 5.79 5.79 6.48 6.48 6.60 6.60 6.95 6.95 7.37 7.37 7.60 7.60 8.03 8.03 8.56 8.56 8.66 8.66 9.14 9.14 9.69 9.69 11.15 11.15 11.82 11.82 12.81 12.81 15.81 15.81 17.19 17.19 17.84 17.84 18.99 18.99 19.70 19.70 21.80 21.80 23.04 23.04 29.56 29.56 29.63 29.63 34.19 34.19 35.41 35.41 41.72 41.72 43.26 43.26

Further known sources of error: the phonons' missing dipole–dipole term; the form of the fit or interpolation.
